# Ordering by a cluster expansion and Monte Carlo: Na4MnSiPt2Pb4CSeF36

DFT here is VASP in r²SCAN+rVV10.

## The cells

The lattice of Na4MnSiPt2Pb4CSeF36 (F3), in its primitive cell (Å, degrees and fractional coordinates), with the shared sites' fillings C 0.167, Si 0.167, Mn 0.167, Se 0.167, Pt 0.333
P1; a 7.664, b 10.222, c 10.440, α 81.6, β 75.4, γ 69.0
C/Si/Mn/Se/Pt 0.736 0.437 0.968
F 0.680 0.946 0.873
F 0.578 0.364 0.364
F 0.304 0.146 0.147
F 0.519 0.610 0.608
F 0.653 0.409 0.855
F 0.630 0.852 0.449
F 0.943 0.378 0.917
F 0.089 0.944 0.328
F 0.953 0.153 0.557
F 0.217 0.665 0.154
F 0.424 0.049 0.668
F 0.253 0.452 0.046
F 0.192 0.447 0.286
F 0.230 0.731 0.827
F 0.902 0.606 0.724
F 0.956 0.131 0.102
F 0.262 0.550 0.540
F 0.651 0.107 0.034
F 0.339 0.926 0.940
F 0.786 0.442 0.451
F 0.947 0.688 0.384
F 0.536 0.363 0.610
F 0.446 0.164 0.887
F 0.842 0.884 0.230
F 0.052 0.077 0.779
F 0.530 0.914 0.109
F 0.525 0.619 0.361
F 0.122 0.293 0.630
F 0.722 0.084 0.394
F 0.631 0.370 0.087
F 0.847 0.887 0.563
F 0.637 0.600 0.965
F 0.296 0.140 0.419
F 0.924 0.454 0.161
F 0.245 0.929 0.582
F 0.986 0.651 0.048
Na 0.494 0.225 0.253
Na 0.659 0.130 0.640
Na 0.393 0.849 0.355
Na 0.001 0.500 0.527
C/Si/Mn/Se/Pt 0.543 0.485 0.478
C/Si/Mn/Se/Pt 0.852 0.879 0.398
C/Si/Mn/Se/Pt 0.105 0.555 0.162
C/Si/Mn/Se/Pt 0.505 0.042 0.990
C/Si/Mn/Se/Pt 0.175 0.112 0.611
Pb 0.549 0.781 0.739
Pb 0.995 0.203 0.281
Pb 0.203 0.531 0.785
Pb 0.023 0.930 0.989

The last line of VASP's OSZICAR on the fine mesh, in eV for the primitive cell
F3-1, 50 atoms: 1 F= -.60983491E+03 E0= -.60983491E+03  d E =-.948069E-53  mag=     3.0012
O2, 50 atoms: 1 F= -.60981213E+03 E0= -.60981213E+03  d E =-.434909E-30  mag=     2.9998
F3-5, 50 atoms: 1 F= -.60976914E+03 E0= -.60976914E+03  d E =-.148628E-75  mag=    -2.9976
O4, 50 atoms: 1 F= -.60973207E+03 E0= -.60973207E+03  d E =-.400574E-25  mag=     2.9995
F3-6, 50 atoms: 1 F= -.60962723E+03 E0= -.60962723E+03  d E =-.252119E-41  mag=     3.0000
F3-8, 50 atoms: 1 F= -.60962428E+03 E0= -.60962428E+03  d E =-.161775E-45  mag=    -3.0004
O7, 50 atoms: 1 F= -.60960172E+03 E0= -.60960172E+03  d E =-.301773E-53  mag=    -2.9980
O8, 50 atoms: 1 F= -.60893067E+03 E0= -.60893067E+03  d E =-.171358-104  mag=     2.9998
O9, 50 atoms: 1 F= -.60890949E+03 E0= -.60890949E+03  d E =-.549406E-32  mag=     3.0056
O10, 50 atoms: 1 F= -.60878100E+03 E0= -.60878100E+03  d E =-.255976-126  mag=     3.0000
O11, 50 atoms: 1 F= -.60877668E+03 E0= -.60877668E+03  d E =-.526684E-27  mag=     2.9997
O12, 50 atoms: 1 F= -.60863636E+03 E0= -.60863636E+03  d E =-.580604E-20  mag=     2.9994

Orderings in DFT, in meV per atom from the lowest. Those without an earlier name are named O with their rank
| Ordering | Atoms | Space group | Volume (Å³/atom) | Gap in r²SCAN+rVV10 (eV) | DFT | Predicted with it left out |
| --- | --- | --- | --- | --- | --- | --- |
| F3-1 | 50 | P1 | 13.91 | 2.549 | 0.00 | 0.78 |
| O2 | 50 | P1 | 13.93 | 2.388 | 0.46 | 1.41 |
| F3-5 | 50 | P1 | 13.95 | 2.585 | 1.32 | 0.32 |
| O4 | 50 | P1 | 14.00 | 2.424 | 2.06 | 4.88 |
| F3-6 | 50 | P1 | 14.12 | 2.491 | 4.15 | 3.95 |
| F3-8 | 50 | P1 | 14.00 | 2.532 | 4.21 | 2.01 |
| O7 | 50 | P1 | 13.96 | 2.616 | 4.66 | 5.25 |
| O8 | 50 | P1 | 13.86 | 2.190 | 18.08 | 19.26 |
| O9 | 50 | P1 | 13.98 | 2.450 | 18.51 | 15.16 |
| O10 | 50 | P1 | 13.93 | 2.451 | 21.08 | 26.35 |
| O11 | 50 | P1 | 14.09 | 2.576 | 21.16 | 18.38 |
| O12 | 50 | P1 | 14.26 | 2.678 | 23.97 | 21.87 |

## The lowest new orderings as DFT relaxed them

O2: a 7.569, b 9.974, c 10.262, α 84.4, β 73.4, γ 69.8
C 0.688 0.455 0.954
F 0.687 0.934 0.864
F 0.593 0.369 0.357
F 0.295 0.147 0.138
F 0.510 0.604 0.605
F 0.609 0.439 0.858
F 0.631 0.830 0.470
F 0.879 0.389 0.914
F 0.095 0.941 0.332
F 0.943 0.165 0.563
F 0.238 0.651 0.126
F 0.435 0.043 0.659
F 0.242 0.439 0.036
F 0.195 0.420 0.279
F 0.257 0.735 0.827
F 0.908 0.618 0.710
F 0.925 0.130 0.124
F 0.304 0.527 0.517
F 0.649 0.109 0.042
F 0.326 0.958 0.952
F 0.794 0.454 0.449
F 0.012 0.688 0.401
F 0.556 0.359 0.597
F 0.432 0.182 0.881
F 0.857 0.861 0.219
F 0.043 0.100 0.797
F 0.534 0.896 0.119
F 0.536 0.620 0.364
F 0.152 0.305 0.633
F 0.710 0.091 0.403
F 0.613 0.399 0.070
F 0.844 0.907 0.592
F 0.649 0.593 0.973
F 0.320 0.109 0.414
F 0.924 0.432 0.157
F 0.237 0.904 0.584
F 0.974 0.650 0.013
Na 0.504 0.223 0.252
Na 0.658 0.138 0.675
Na 0.408 0.853 0.347
Na 0.030 0.490 0.512
Si 0.551 0.490 0.477
Pt 0.860 0.887 0.403
Se 0.066 0.556 0.161
Mn 0.483 0.038 0.999
Pt 0.190 0.104 0.609
Pb 0.569 0.785 0.725
Pb 0.975 0.215 0.299
Pb 0.194 0.538 0.775
Pb 0.999 0.937 0.987
Energy 0.46 meV per atom.

O4: a 7.581, b 10.066, c 10.292, α 83.8, β 72.3, γ 69.4
C 0.693 0.453 0.952
F 0.677 0.927 0.879
F 0.598 0.365 0.349
F 0.298 0.144 0.122
F 0.523 0.610 0.610
F 0.618 0.440 0.854
F 0.620 0.836 0.478
F 0.885 0.390 0.912
F 0.094 0.935 0.329
F 0.941 0.165 0.562
F 0.231 0.654 0.127
F 0.429 0.043 0.661
F 0.247 0.444 0.031
F 0.203 0.421 0.273
F 0.251 0.742 0.828
F 0.906 0.620 0.711
F 0.898 0.134 0.133
F 0.292 0.550 0.517
F 0.642 0.096 0.039
F 0.328 0.967 0.959
F 0.821 0.441 0.446
F 0.998 0.687 0.399
F 0.541 0.359 0.608
F 0.448 0.162 0.884
F 0.840 0.867 0.224
F 0.037 0.100 0.798
F 0.516 0.907 0.118
F 0.565 0.626 0.348
F 0.153 0.303 0.631
F 0.709 0.091 0.412
F 0.615 0.393 0.065
F 0.844 0.903 0.595
F 0.648 0.590 0.975
F 0.321 0.109 0.412
F 0.935 0.425 0.154
F 0.228 0.907 0.583
F 0.969 0.652 0.015
Na 0.528 0.212 0.244
Na 0.654 0.135 0.671
Na 0.408 0.858 0.346
Na 0.040 0.490 0.512
Mn 0.559 0.493 0.475
Pt 0.854 0.887 0.406
Se 0.067 0.554 0.161
Si 0.482 0.034 0.000
Pt 0.187 0.104 0.608
Pb 0.571 0.788 0.731
Pb 0.981 0.210 0.296
Pb 0.191 0.547 0.776
Pb 0.996 0.939 0.992
Energy 2.06 meV per atom.

## Every temperature

Canonical Monte Carlo (mchammer), cooling 16 boxes of 6×6×6 cells with 1296 shared sites, for about 88 kept sweeps at each temperature. Energies are from the lowest ordering in DFT, and ± is the standard error over the boxes. Vibrations are left out. The random limit has 33.64 meV per atom (± 2.20 over refits, for its height above the lowest ordering's fitted energy), and an entropy of 0.1873 k per atom, from which the rest is integrated. Its error grows on cooling, and can take it below zero
| T (K) | Energy (meV/atom) | Heat capacity (k per shared site) | Entropy (k/atom) | Free energy (meV/atom) |
| --- | --- | --- | --- | --- |
| 40000 | 32.33 ± 0.02 | 0.003 ± 0.000 | 0.1871 | −612.57 |
| 16000 | 30.00 ± 0.02 | 0.024 ± 0.001 | 0.1859 | −226.33 |
| 9000 | 26.93 ± 0.03 | 0.077 ± 0.003 | 0.1828 | −114.86 |
| 6000 | 23.22 ± 0.05 | 0.159 ± 0.009 | 0.1768 | −68.21 |
| 4000 | 17.48 ± 0.04 | 0.397 ± 0.024 | 0.1630 | −38.69 |
| 3755 | 16.40 ± 0.04 | 0.422 ± 0.019 | 0.1597 | −35.28 |
| 3610 | 15.63 ± 0.04 | 0.487 ± 0.017 | 0.1573 | −33.30 |
| 3466 | 14.92 ± 0.03 | 0.500 ± 0.016 | 0.1550 | −31.37 |
| 3321 | 14.14 ± 0.03 | 0.517 ± 0.026 | 0.1523 | −29.45 |
| 3177 | 13.30 ± 0.02 | 0.557 ± 0.022 | 0.1493 | −27.57 |
| 3000 | 12.21 ± 0.02 | 0.586 ± 0.027 | 0.1452 | −25.33 |
| 2888 | 11.54 ± 0.03 | 0.635 ± 0.023 | 0.1425 | −23.94 |
| 2744 | 10.49 ± 0.03 | 0.606 ± 0.019 | 0.1382 | −22.20 |
| 2599 | 9.58 ± 0.03 | 0.622 ± 0.027 | 0.1343 | −20.49 |
| 2455 | 8.53 ± 0.03 | 0.591 ± 0.028 | 0.1295 | −18.86 |
| 2400 | 8.14 ± 0.03 | 0.643 ± 0.044 | 0.1276 | −18.25 |
| 2311 | 7.59 ± 0.03 | 0.628 ± 0.036 | 0.1249 | −17.28 |
| 2000 | 5.59 ± 0.04 | 0.576 ± 0.038 | 0.1141 | −14.07 |
| 1700 | 3.95 ± 0.05 | 0.388 ± 0.030 | 0.1037 | −11.24 |
| 1450 | 2.70 ± 0.04 | 0.359 ± 0.036 | 0.0944 | −9.10 |
| 1200 | 1.59 ± 0.03 | 0.269 ± 0.018 | 0.0846 | −7.16 |
| 1050 | 0.94 ± 0.04 | 0.259 ± 0.024 | 0.0779 | −6.11 |
| 900 | 0.44 ± 0.02 | 0.279 ± 0.025 | 0.0719 | −5.14 |
| 780 | 0.01 ± 0.02 | 0.222 ± 0.015 | 0.0659 | −4.42 |
| 680 | −0.31 ± 0.02 | 0.238 ± 0.026 | 0.0609 | −3.87 |
| 600 | −0.56 ± 0.02 | 0.255 ± 0.022 | 0.0562 | −3.47 |
| 520 | −0.83 ± 0.01 | 0.215 ± 0.012 | 0.0507 | −3.10 |
| 450 | −1.03 ± 0.01 | 0.221 ± 0.023 | 0.0458 | −2.81 |
| 390 | −1.22 ± 0.02 | 0.242 ± 0.027 | 0.0405 | −2.58 |
| 340 | −1.39 ± 0.02 | 0.174 ± 0.023 | 0.0352 | −2.42 |
| 300 | −1.48 ± 0.01 | 0.173 ± 0.029 | 0.0317 | −2.30 |
| 260 | −1.60 ± 0.01 | 0.114 ± 0.015 | 0.0270 | −2.20 |
| 225 | −1.66 ± 0.01 | 0.073 ± 0.008 | 0.0240 | −2.12 |
| 195 | −1.71 ± 0.01 | 0.052 ± 0.007 | 0.0211 | −2.07 |
| 170 | −1.74 ± 0.00 | 0.045 ± 0.006 | 0.0193 | −2.02 |
| 145 | −1.76 ± 0.00 | 0.066 ± 0.018 | 0.0177 | −1.98 |
| 125 | −1.77 ± 0.01 | 0.021 ± 0.003 | 0.0165 | −1.95 |
| 105 | −1.78 ± 0.00 | 0.016 ± 0.003 | 0.0158 | −1.93 |
| 90 | −1.79 ± 0.01 | 0.015 ± 0.003 | 0.0152 | −1.90 |
| 75 | −1.79 ± 0.00 | 0.011 ± 0.001 | 0.0147 | −1.89 |
| 62 | −1.79 ± 0.00 | 0.009 ± 0.001 | 0.0142 | −1.87 |
| 50 | −1.80 ± 0.00 | 0.012 ± 0.001 | 0.0138 | −1.85 |
| 40 | −1.80 ± 0.00 | 0.014 ± 0.002 | 0.0132 | −1.84 |

Order of C/Si/Mn/Se/Pt in those boxes. α is the Warren–Cowley parameter of a shell, with its number of neighbours: negative where unlike neighbours are commoner than by chance. The strongest wave's share of the occupations' variance, and the correlation beyond a quarter of the box along each axis (a root mean square), are near 0 without long-range order. Both leave out the order that comes from each element's preference for kinds of site, which the next table has, so they are also 0 in a crystal that is fully ordered in that way
| T (K) | α at 4.02 Å (0.333) | α at 4.42 Å (0.333) | α at 4.53 Å (0.333) | α at 4.92 Å (1) | α at 5.06 Å (1.33) | Strongest wave | Far along a | Far along b | Far along c |
| --- | --- | --- | --- | --- | --- | --- | --- | --- | --- |
| 40000 | −0.012 | −0.006 | −0.002 | 0.002 | 0.001 | 0.015 | 0.02 | 0.02 | 0.02 |
| 16000 | −0.022 | −0.024 | −0.014 | 0.002 | −0.002 | 0.015 | 0.02 | 0.02 | 0.02 |
| 9000 | −0.035 | −0.046 | −0.023 | −0.006 | −0.005 | 0.015 | 0.02 | 0.02 | 0.02 |
| 6000 | −0.045 | −0.070 | −0.048 | −0.013 | −0.013 | 0.015 | 0.02 | 0.02 | 0.01 |
| 4000 | −0.061 | −0.123 | −0.090 | −0.041 | −0.027 | 0.015 | 0.02 | 0.02 | 0.02 |
| 3755 | −0.062 | −0.134 | −0.103 | −0.045 | −0.030 | 0.015 | 0.02 | 0.02 | 0.02 |
| 3610 | −0.066 | −0.143 | −0.112 | −0.048 | −0.033 | 0.014 | 0.02 | 0.02 | 0.02 |
| 3466 | −0.069 | −0.149 | −0.118 | −0.054 | −0.033 | 0.014 | 0.02 | 0.02 | 0.02 |
| 3321 | −0.070 | −0.158 | −0.128 | −0.057 | −0.036 | 0.014 | 0.02 | 0.02 | 0.02 |
| 3177 | −0.076 | −0.168 | −0.138 | −0.062 | −0.037 | 0.014 | 0.02 | 0.02 | 0.02 |
| 3000 | −0.077 | −0.181 | −0.153 | −0.068 | −0.041 | 0.014 | 0.02 | 0.02 | 0.02 |
| 2888 | −0.079 | −0.189 | −0.163 | −0.073 | −0.042 | 0.014 | 0.02 | 0.02 | 0.02 |
| 2744 | −0.083 | −0.200 | −0.175 | −0.080 | −0.044 | 0.013 | 0.02 | 0.02 | 0.02 |
| 2599 | −0.087 | −0.212 | −0.190 | −0.086 | −0.047 | 0.013 | 0.02 | 0.02 | 0.02 |
| 2455 | −0.090 | −0.224 | −0.204 | −0.093 | −0.048 | 0.013 | 0.02 | 0.02 | 0.02 |
| 2400 | −0.094 | −0.228 | −0.210 | −0.096 | −0.048 | 0.013 | 0.02 | 0.02 | 0.02 |
| 2311 | −0.099 | −0.233 | −0.217 | −0.100 | −0.051 | 0.013 | 0.02 | 0.02 | 0.02 |
| 2000 | −0.116 | −0.255 | −0.242 | −0.116 | −0.051 | 0.012 | 0.01 | 0.02 | 0.01 |
| 1700 | −0.145 | −0.267 | −0.260 | −0.129 | −0.052 | 0.012 | 0.02 | 0.02 | 0.01 |
| 1450 | −0.168 | −0.275 | −0.271 | −0.143 | −0.052 | 0.012 | 0.02 | 0.01 | 0.02 |
| 1200 | −0.201 | −0.281 | −0.278 | −0.157 | −0.049 | 0.012 | 0.02 | 0.02 | 0.02 |
| 1050 | −0.227 | −0.283 | −0.281 | −0.167 | −0.046 | 0.012 | 0.02 | 0.02 | 0.01 |
| 900 | −0.241 | −0.284 | −0.283 | −0.179 | −0.040 | 0.012 | 0.02 | 0.02 | 0.02 |
| 780 | −0.257 | −0.284 | −0.284 | −0.190 | −0.036 | 0.013 | 0.02 | 0.02 | 0.02 |
| 680 | −0.264 | −0.285 | −0.285 | −0.203 | −0.034 | 0.013 | 0.02 | 0.02 | 0.02 |
| 600 | −0.271 | −0.285 | −0.285 | −0.213 | −0.030 | 0.015 | 0.02 | 0.02 | 0.02 |
| 520 | −0.278 | −0.286 | −0.285 | −0.224 | −0.027 | 0.015 | 0.02 | 0.02 | 0.02 |
| 450 | −0.281 | −0.286 | −0.286 | −0.235 | −0.025 | 0.017 | 0.03 | 0.02 | 0.02 |
| 390 | −0.283 | −0.286 | −0.286 | −0.246 | −0.022 | 0.018 | 0.04 | 0.02 | 0.02 |
| 340 | −0.283 | −0.286 | −0.286 | −0.256 | −0.020 | 0.021 | 0.05 | 0.02 | 0.02 |
| 300 | −0.284 | −0.286 | −0.286 | −0.262 | −0.018 | 0.025 | 0.06 | 0.03 | 0.02 |
| 260 | −0.285 | −0.286 | −0.286 | −0.270 | −0.017 | 0.027 | 0.07 | 0.03 | 0.03 |
| 225 | −0.286 | −0.286 | −0.286 | −0.274 | −0.013 | 0.030 | 0.07 | 0.04 | 0.03 |
| 195 | −0.285 | −0.286 | −0.286 | −0.277 | −0.011 | 0.032 | 0.08 | 0.04 | 0.03 |
| 170 | −0.286 | −0.286 | −0.286 | −0.279 | −0.013 | 0.032 | 0.08 | 0.04 | 0.03 |
| 145 | −0.286 | −0.286 | −0.286 | −0.280 | −0.014 | 0.032 | 0.08 | 0.04 | 0.03 |
| 125 | −0.286 | −0.286 | −0.286 | −0.282 | −0.014 | 0.033 | 0.08 | 0.04 | 0.03 |
| 105 | −0.286 | −0.286 | −0.286 | −0.282 | −0.013 | 0.033 | 0.08 | 0.04 | 0.03 |
| 90 | −0.286 | −0.286 | −0.286 | −0.284 | −0.013 | 0.033 | 0.08 | 0.04 | 0.04 |
| 75 | −0.286 | −0.286 | −0.286 | −0.284 | −0.013 | 0.034 | 0.09 | 0.04 | 0.04 |
| 62 | −0.286 | −0.286 | −0.286 | −0.284 | −0.012 | 0.035 | 0.09 | 0.04 | 0.03 |
| 50 | −0.286 | −0.286 | −0.286 | −0.284 | −0.012 | 0.035 | 0.09 | 0.04 | 0.04 |
| 40 | −0.286 | −0.286 | −0.286 | −0.285 | −0.012 | 0.036 | 0.09 | 0.04 | 0.03 |

The three sizes side by side, as 4×4×4 / 6×4×4 / 6×6×6 cells, with about 601 / 322 / 88 kept sweeps at each temperature. A larger box whose energy stays above a smaller one's may have fallen out of equilibrium, and its entropy is then too high
| T (K) | Energy (meV/atom) | Heat capacity (k per shared site) | Strongest wave of C/Si/Mn/Se/Pt |
| --- | --- | --- | --- |
| 40000 | 32.31 / 32.32 / 32.33 | 0.00 / 0.00 / 0.00 | 0.05 / 0.03 / 0.01 |
| 16000 | 29.97 / 29.97 / 30.00 | 0.02 / 0.02 / 0.02 | 0.05 / 0.03 / 0.01 |
| 9000 | 26.89 / 26.90 / 26.93 | 0.08 / 0.08 / 0.08 | 0.05 / 0.03 / 0.01 |
| 6000 | 23.19 / 23.21 / 23.22 | 0.19 / 0.18 / 0.16 | 0.05 / 0.03 / 0.01 |
| 4000 | 17.44 / 17.52 / 17.48 | 0.41 / 0.42 / 0.40 | 0.04 / 0.03 / 0.01 |
| 3755 | 16.33 / 16.34 / 16.40 | 0.47 / 0.44 / 0.42 | 0.04 / 0.03 / 0.01 |
| 3610 | 15.61 / 15.73 / 15.63 | 0.50 / 0.48 / 0.49 | 0.04 / 0.03 / 0.01 |
| 3466 | 14.81 / 14.88 / 14.92 | 0.52 / 0.53 / 0.50 | 0.04 / 0.03 / 0.01 |
| 3321 | 14.08 / 14.09 / 14.14 | 0.54 / 0.56 / 0.52 | 0.04 / 0.03 / 0.01 |
| 3177 | 13.21 / 13.22 / 13.30 | 0.59 / 0.58 / 0.56 | 0.04 / 0.03 / 0.01 |
| 3000 | 12.11 / 12.17 / 12.21 | 0.61 / 0.62 / 0.59 | 0.04 / 0.03 / 0.01 |
| 2888 | 11.39 / 11.42 / 11.54 | 0.65 / 0.62 / 0.64 | 0.04 / 0.03 / 0.01 |
| 2744 | 10.44 / 10.47 / 10.49 | 0.69 / 0.66 / 0.61 | 0.04 / 0.03 / 0.01 |
| 2599 | 9.41 / 9.45 / 9.58 | 0.67 / 0.64 / 0.62 | 0.04 / 0.03 / 0.01 |
| 2455 | 8.47 / 8.53 / 8.53 | 0.68 / 0.62 / 0.59 | 0.04 / 0.03 / 0.01 |
| 2400 | 8.06 / 8.19 / 8.14 | 0.67 / 0.67 / 0.64 | 0.04 / 0.03 / 0.01 |
| 2311 | 7.46 / 7.54 / 7.59 | 0.63 / 0.64 / 0.63 | 0.04 / 0.03 / 0.01 |
| 2000 | 5.38 / 5.50 / 5.59 | 0.62 / 0.51 / 0.58 | 0.04 / 0.03 / 0.01 |
| 1700 | 3.79 / 3.82 / 3.95 | 0.50 / 0.55 / 0.39 | 0.04 / 0.02 / 0.01 |
| 1450 | 2.32 / 2.41 / 2.70 | 0.35 / 0.35 / 0.36 | 0.03 / 0.02 / 0.01 |
| 1200 | 1.36 / 1.36 / 1.59 | 0.36 / 0.31 / 0.27 | 0.03 / 0.02 / 0.01 |
| 1050 | 0.74 / 0.79 / 0.94 | 0.31 / 0.30 / 0.26 | 0.03 / 0.02 / 0.01 |
| 900 | 0.27 / 0.32 / 0.44 | 0.30 / 0.30 / 0.28 | 0.03 / 0.02 / 0.01 |
| 780 | −0.14 / −0.06 / 0.01 | 0.29 / 0.29 / 0.22 | 0.04 / 0.03 / 0.01 |
| 680 | −0.45 / −0.44 / −0.31 | 0.31 / 0.29 / 0.24 | 0.04 / 0.03 / 0.01 |
| 600 | −0.70 / −0.69 / −0.56 | 0.29 / 0.24 / 0.26 | 0.04 / 0.03 / 0.01 |
| 520 | −0.93 / −0.91 / −0.83 | 0.30 / 0.25 / 0.22 | 0.04 / 0.03 / 0.02 |
| 450 | −1.14 / −1.12 / −1.03 | 0.26 / 0.30 / 0.22 | 0.05 / 0.03 / 0.02 |
| 390 | −1.31 / −1.29 / −1.22 | 0.23 / 0.22 / 0.24 | 0.05 / 0.04 / 0.02 |
| 340 | −1.45 / −1.43 / −1.39 | 0.23 / 0.24 / 0.17 | 0.06 / 0.04 / 0.02 |
| 300 | −1.57 / −1.54 / −1.48 | 0.21 / 0.23 / 0.17 | 0.07 / 0.05 / 0.03 |
| 260 | −1.68 / −1.64 / −1.60 | 0.21 / 0.17 / 0.11 | 0.08 / 0.05 / 0.03 |
| 225 | −1.74 / −1.71 / −1.66 | 0.14 / 0.11 / 0.07 | 0.09 / 0.06 / 0.03 |
| 195 | −1.79 / −1.75 / −1.71 | 0.09 / 0.07 / 0.05 | 0.08 / 0.05 / 0.03 |
| 170 | −1.81 / −1.77 / −1.74 | 0.07 / 0.06 / 0.05 | 0.08 / 0.05 / 0.03 |
| 145 | −1.83 / −1.80 / −1.76 | 0.03 / 0.05 / 0.07 | 0.07 / 0.06 / 0.03 |
| 125 | −1.84 / −1.81 / −1.77 | 0.04 / 0.03 / 0.02 | 0.08 / 0.06 / 0.03 |
| 105 | −1.85 / −1.82 / −1.78 | 0.02 / 0.02 / 0.02 | 0.08 / 0.06 / 0.03 |
| 90 | −1.85 / −1.82 / −1.79 | 0.02 / 0.01 / 0.02 | 0.08 / 0.06 / 0.03 |
| 75 | −1.85 / −1.82 / −1.79 | 0.01 / 0.01 / 0.01 | 0.08 / 0.07 / 0.03 |
| 62 | −1.86 / −1.82 / −1.79 | 0.01 / 0.01 / 0.01 | 0.08 / 0.07 / 0.04 |
| 50 | −1.86 / −1.83 / −1.80 | 0.01 / 0.01 / 0.01 | 0.08 / 0.07 / 0.04 |
| 40 | −1.86 / −1.83 / −1.80 | 0.02 / 0.01 / 0.01 | 0.08 / 0.07 / 0.04 |
